# More states and competing phases in DFT: K4CrIr2O8

DFT here is VASP in r²SCAN+rVV10.

K2CrO4, as DFT relaxed it:
Pnma; a 7.577, b 5.782, c 10.228, α 90.0, β 90.0, γ 90.0
K 4c 0.162 0.750 0.912
K 4c 0.516 0.250 0.804
Cr 4c 0.731 0.750 0.922
O 8d 0.309 0.519 0.650
O 4c 0.702 0.250 0.575
O 4c 0.515 0.750 0.916
K has 9 O at 2.67–3.19 Å; Cr has 4 O at 1.64–1.65 Å.

The relaxation of K2CrO4 on the coarser k-mesh, printed by the script:
step   energy/eV  volume/Å³  force/(eV/Å)  pressure/GPa  cycles
   1  -284.46597    473.901        0.3023        -2.339      12
   2  -284.54894    464.485        0.2957        -1.801      17
   3  -284.64552    448.529        0.0701         -0.17      12
   4  -284.64933    448.115        0.0159        -0.011      13

VASP's OSZICAR for K2CrO4, on the final 4×3×3 k-mesh:
       N       E                     dE             d eps       ncg     rms          rms(c)
DAV:   1    -0.285952288369E+03   -0.28595E+03   -0.59367E+00  6088   0.320E+01    0.967E+00
DAV:   2    -0.288373058251E+03   -0.24208E+01   -0.67119E+00  6424   0.590E+01    0.181E+01
DAV:   3    -0.284628211461E+03    0.37448E+01   -0.26744E+00  6168   0.428E+01    0.144E+00
DAV:   4    -0.284659934700E+03   -0.31723E-01   -0.45587E-01  6856   0.431E+00    0.954E-01
DAV:   5    -0.284658020011E+03    0.19147E-02   -0.27835E-02  6200   0.248E+00    0.475E-01
DAV:   6    -0.284656253498E+03    0.17665E-02   -0.42116E-03  6672   0.114E+00    0.193E-01
DAV:   7    -0.284656356527E+03   -0.10303E-03   -0.67612E-04  6104   0.230E-01    0.175E-01
DAV:   8    -0.284656395118E+03   -0.38592E-04   -0.13729E-04  5248   0.925E-02    0.675E-02
DAV:   9    -0.284656360551E+03    0.34567E-04   -0.17919E-05  3152   0.584E-02    0.592E-02
DAV:  10    -0.284656349255E+03    0.11297E-04   -0.12137E-05  2688   0.489E-02    0.458E-02
DAV:  11    -0.284656341891E+03    0.73636E-05   -0.20205E-05  2920   0.545E-02
   1 F= -.28465634E+03 E0= -.28465634E+03  d E =-.455005E-57

K4IrO4, as DFT relaxed it:
C2/m; a 9.034, b 6.273, c 6.050, α 90.0, β 104.9, γ 90.0
K 4i 0.379 0.000 0.142
K 4i 0.810 0.000 0.411
Ir 2a 0.000 0.000 0.000
O 8j 0.610 0.715 0.201
K has 4 or 6 O at 2.62–2.88 Å; Ir has 4 O at 1.91 Å.

The relaxation of K4IrO4 on the coarser k-mesh, printed by the script:
step   energy/eV  volume/Å³  force/(eV/Å)  pressure/GPa  cycles
   1  -121.17393    167.653        0.1789        -0.046      20
   2  -121.17487    164.319        0.1922         0.694      15
   3  -121.18353    165.654        0.0107         0.056      12

VASP's OSZICAR for K4IrO4, on the final 5×5×4 k-mesh:
       N       E                     dE             d eps       ncg     rms          rms(c)
DAV:   1     0.157942251363E+04    0.15794E+04   -0.34968E+04  7144   0.161E+03
DAV:   2     0.138843698788E+03   -0.14406E+04   -0.13825E+04 10428   0.758E+02
DAV:   3    -0.145618682795E+03   -0.28446E+03   -0.27195E+03 11824   0.369E+02
DAV:   4    -0.171369945347E+03   -0.25751E+02   -0.24278E+02 12512   0.116E+02
DAV:   5    -0.172586623632E+03   -0.12167E+01   -0.11934E+01 12448   0.287E+01
DAV:   6    -0.172648887735E+03   -0.62264E-01   -0.61488E-01 12712   0.540E+00    0.796E+01
DAV:   7    -0.123019821511E+03    0.49629E+02   -0.19387E+01  9994   0.249E+01    0.578E+01
DAV:   8    -0.121783355002E+03    0.12365E+01   -0.21435E+01 12066   0.305E+01    0.456E+01
DAV:   9    -0.121665159206E+03    0.11820E+00   -0.15050E+00 11672   0.895E+00    0.415E+01
DAV:  10    -0.121580510456E+03    0.84649E-01   -0.42965E-01 10872   0.477E+00    0.231E+01
DAV:  11    -0.121160643295E+03    0.41987E+00   -0.10159E+00 10880   0.911E+00    0.422E+00
DAV:  12    -0.121189282372E+03   -0.28639E-01   -0.22637E-01 12248   0.305E+00    0.398E+00
DAV:  13    -0.121181959057E+03    0.73233E-02   -0.17707E-02 11776   0.112E+00    0.109E+00
DAV:  14    -0.121182032365E+03   -0.73308E-04   -0.21073E-03 12024   0.328E-01    0.525E-01
DAV:  15    -0.121182873015E+03   -0.84065E-03   -0.28384E-03  8944   0.350E-01    0.421E-01
DAV:  16    -0.121182936682E+03   -0.63668E-04   -0.27223E-04 12528   0.130E-01    0.159E-01
DAV:  17    -0.121182955568E+03   -0.18885E-04   -0.47628E-05 10232   0.599E-02    0.128E-01
DAV:  18    -0.121183057162E+03   -0.10159E-03   -0.65075E-05  9648   0.502E-02    0.518E-02
DAV:  19    -0.121183083791E+03   -0.26629E-04   -0.32189E-05  9136   0.355E-02    0.141E-02
DAV:  20    -0.121183084976E+03   -0.11844E-05   -0.21740E-06  6464   0.147E-02
   1 F= -.12118308E+03 E0= -.12118308E+03  d E =-.241540E-15  mag=     3.0000

K3CrO4, as DFT relaxed it:
Pnma; a 7.655, b 8.813, c 7.850, α 90.0, β 90.0, γ 90.0
K 4c 0.332 0.250 0.557
K 8d 0.458 0.964 0.780
Cr 4c 0.275 0.250 0.009
O 8d 0.176 0.414 0.953
O 4c 0.287 0.250 0.227
O 4c 0.480 0.250 0.921
K has 7 O at 2.61–3.08 Å; Cr has 4 O at 1.69–1.71 Å.

The relaxation of K3CrO4 on the coarser k-mesh, printed by the script:
step   energy/eV  volume/Å³  force/(eV/Å)  pressure/GPa  cycles
   1  -322.35304    561.401        0.3566        -1.895      21
   2  -322.46087    550.582        0.3599        -1.316      14
   3  -322.54872    544.795        0.2935        -1.045      11
   4   -322.5977    539.189        0.2622        -0.689      11
   5  -322.63649    534.776        0.1786        -0.439      11
   6  -322.65167    529.662        0.0406         -0.03      11

VASP's OSZICAR for K3CrO4, on the final 3×3×3 k-mesh:
       N       E                     dE             d eps       ncg     rms          rms(c)
DAV:   1     0.637952665847E+04    0.63795E+04   -0.11508E+05  5912   0.189E+03
DAV:   2     0.111904243303E+04   -0.52605E+04   -0.50819E+04  9136   0.109E+03
DAV:   3    -0.173868796753E+03   -0.12929E+04   -0.12044E+04 10736   0.614E+02
DAV:   4    -0.449634919343E+03   -0.27577E+03   -0.26855E+03 10752   0.283E+02
DAV:   5    -0.492773145568E+03   -0.43138E+02   -0.42287E+02 10752   0.153E+02
DAV:   6    -0.500979320876E+03   -0.82062E+01   -0.80396E+01 10752   0.654E+01    0.817E+01
DAV:   7    -0.323559999527E+03    0.17742E+03   -0.17973E+02  9888   0.121E+02    0.320E+01
DAV:   8    -0.323442031928E+03    0.11797E+00   -0.52959E+01 10704   0.446E+01    0.301E+01
DAV:   9    -0.323298428938E+03    0.14360E+00   -0.70669E+00 10128   0.301E+01    0.265E+01
DAV:  10    -0.322973167363E+03    0.32526E+00   -0.11532E+01  9848   0.157E+01    0.134E+01
DAV:  11    -0.322717006397E+03    0.25616E+00   -0.14636E+00 10736   0.132E+01    0.719E+00
DAV:  12    -0.322628200026E+03    0.88806E-01   -0.82284E-01 10392   0.810E+00    0.132E+00
DAV:  13    -0.322642468218E+03   -0.14268E-01   -0.92458E-02 10696   0.267E+00    0.997E-01
DAV:  14    -0.322649051079E+03   -0.65829E-02   -0.18663E-02  9864   0.938E-01    0.739E-01
DAV:  15    -0.322650604530E+03   -0.15535E-02   -0.70663E-03 10352   0.898E-01    0.301E-01
DAV:  16    -0.322652214560E+03   -0.16100E-02   -0.34453E-03  9728   0.343E-01    0.181E-01
DAV:  17    -0.322652304903E+03   -0.90342E-04   -0.96408E-04  9352   0.266E-01    0.680E-02
DAV:  18    -0.322652351757E+03   -0.46855E-04   -0.28782E-04  8144   0.146E-01    0.352E-02
DAV:  19    -0.322652367702E+03   -0.15945E-04   -0.30814E-05  5040   0.559E-02    0.283E-02
DAV:  20    -0.322652368003E+03   -0.30102E-06   -0.37122E-05  5256   0.543E-02
   1 F= -.32265237E+03 E0= -.32265237E+03  d E =-.305693E-15  mag=     3.9995
